# Tests for magnetic moments: Rb2Sr2AsN

The nominal charges in Rb2Sr2AsN are Rb +1, Sr +2, As -3 and N -3.

Our DFT code, spin-polarised r²SCAN, polymorph S1, seeded moments: parallel (some lines and columns)
Crystal: 12 atoms, lattice volume = 405.699 Å³
Starting moments: Σ|m| = 12 μB on 12 of 12 sites
SCF iter   1: F=-37837.187063 eV  dr2=5.92e0  M=0.333 μB ∫|m|=1.198 μB
SCF iter   2: F=-37838.244041 eV  dr2=3.21e0  M=0.330 μB ∫|m|=0.941 μB
SCF iter  11: F=-37838.978328 eV  dr2=7.46e-5  M=0.000 μB ∫|m|=0.151 μB
SCF iter  21: F=-37838.980095 eV  dr2=3.13e-11  M=-0.000 μB ∫|m|=0.000 μB
SCF converged after 21 iterations
Magnetization: -0.0000 μB (58.0000 up, 58.0000 down)
Absolute magnetization: 0.0000 μB (∫|ρ↑−ρ↓|, with the PAW one-centre terms)
E sigma→0 (E₀):  -37838.980094 eV

Our DFT code, spin-polarised r²SCAN, polymorph S1, seeded moments: opposed 1 (some lines and columns)
Crystal: 12 atoms, lattice volume = 405.699 Å³
Starting moments: Σ|m| = 12 μB on 12 of 12 sites
SCF iter   1: F=-37837.077143 eV  dr2=5.88e0  M=-0.200 μB ∫|m|=1.917 μB
SCF iter   2: F=-37837.883968 eV  dr2=3.98e0  M=-0.005 μB ∫|m|=1.570 μB
SCF iter  11: F=-37838.976611 eV  dr2=5.22e-5  M=-0.000 μB ∫|m|=0.215 μB
SCF iter  21: F=-37838.980095 eV  dr2=3.99e-11  M=-0.000 μB ∫|m|=0.000 μB
SCF converged after 21 iterations
Magnetization: -0.0000 μB (58.0000 up, 58.0000 down)
Absolute magnetization: 0.0000 μB (∫|ρ↑−ρ↓|, with the PAW one-centre terms)
E sigma→0 (E₀):  -37838.980094 eV

Our DFT code, spin-polarised r²SCAN, polymorph S1, seeded moments: opposed 2 (some lines and columns)
Crystal: 12 atoms, lattice volume = 405.699 Å³
Starting moments: Σ|m| = 12 μB on 12 of 12 sites
SCF iter   1: F=-37836.944552 eV  dr2=5.96e0  M=0.289 μB ∫|m|=1.696 μB
SCF iter   2: F=-37837.899715 eV  dr2=3.97e0  M=0.012 μB ∫|m|=1.362 μB
SCF iter  12: F=-37838.979181 eV  dr2=2.95e-5  M=0.000 μB ∫|m|=0.107 μB
SCF iter  22: F=-37838.980095 eV  dr2=5.65e-11  M=-0.000 μB ∫|m|=0.000 μB
SCF converged after 22 iterations
Magnetization: -0.0000 μB (58.0000 up, 58.0000 down)
Absolute magnetization: 0.0000 μB (∫|ρ↑−ρ↓|, with the PAW one-centre terms)
E sigma→0 (E₀):  -37838.980094 eV

Our DFT code, spin-polarised r²SCAN, polymorph F2 (state F2-1), seeded moments: parallel (some lines and columns)
Crystal: 48 atoms, lattice volume = 1892.528 Å³
Starting moments: Σ|m| = 48 μB on 48 of 48 sites
SCF iter   1: F=-151138.179346 eV  dr2=2.64e2  M=6.546 μB ∫|m|=7.258 μB
SCF iter   2: F=-151297.012395 eV  dr2=7.65e1  M=3.001 μB ∫|m|=4.569 μB
SCF iter  10: F=-151355.972824 eV  dr2=1.56e-2  M=0.000 μB ∫|m|=2.716 μB
SCF iter  19: F=-151355.992620 eV  dr2=5.97e-8  M=0.000 μB ∫|m|=2.802 μB
SCF converged after 19 iterations
Magnetization: 0.0000 μB (232.0000 up, 232.0000 down)
Absolute magnetization: 2.8046 μB (∫|ρ↑−ρ↓|, with the PAW one-centre terms)
E sigma→0 (E₀):  -151355.992618 eV

Our DFT code, spin-polarised r²SCAN, polymorph F2 (state F2-1), seeded moments: opposed 1 (some lines and columns)
Crystal: 48 atoms, lattice volume = 1892.528 Å³
Starting moments: Σ|m| = 48 μB on 48 of 48 sites
SCF iter   1: F=-151145.834061 eV  dr2=2.56e2  M=0.258 μB ∫|m|=7.016 μB
SCF iter   2: F=-151231.464634 eV  dr2=1.55e2  M=-0.364 μB ∫|m|=6.406 μB
SCF iter  47: F=-151355.954852 eV  dr2=2.24e-5  M=0.000 μB ∫|m|=2.257 μB
SCF iter  93: F=-151355.956155 eV  dr2=2.17e-6  M=0.000 μB ∫|m|=2.264 μB
SCF converged after 93 iterations
Magnetization: 0.0000 μB (232.0000 up, 232.0000 down)
Absolute magnetization: 2.2625 μB (∫|ρ↑−ρ↓|, with the PAW one-centre terms)
E sigma→0 (E₀):  -151355.956121 eV

Our DFT code, spin-polarised r²SCAN, polymorph F2 (state F2-1), seeded moments: opposed 2 (some lines and columns)
Crystal: 48 atoms, lattice volume = 1892.528 Å³
Starting moments: Σ|m| = 48 μB on 48 of 48 sites
SCF iter   1: F=-151132.380484 eV  dr2=2.69e2  M=-0.929 μB ∫|m|=6.321 μB
SCF iter   2: F=-151280.730216 eV  dr2=9.53e1  M=-0.257 μB ∫|m|=4.910 μB
SCF iter  11: F=-151355.910414 eV  dr2=1.01e-2  M=0.000 μB ∫|m|=2.613 μB
SCF iter  21: F=-151355.982964 eV  dr2=3.13e-8  M=0.000 μB ∫|m|=2.811 μB
SCF converged after 21 iterations
Magnetization: 0.0000 μB (232.0000 up, 232.0000 down)
Absolute magnetization: 2.8130 μB (∫|ρ↑−ρ↓|, with the PAW one-centre terms)
E sigma→0 (E₀):  -151355.982960 eV

Our DFT code, spin-polarised r²SCAN, polymorph S2, seeded moments: parallel (some lines and columns)
Crystal: 48 atoms, lattice volume = 1619.454 Å³
Starting moments: Σ|m| = 48 μB on 48 of 48 sites
SCF iter   1: F=-151348.736992 eV  dr2=2.37e1  M=0.667 μB ∫|m|=4.711 μB
SCF iter   2: F=-151352.358214 eV  dr2=1.40e1  M=0.667 μB ∫|m|=3.594 μB
SCF iter  12: F=-151355.706962 eV  dr2=3.59e-5  M=0.000 μB ∫|m|=0.156 μB
SCF iter  23: F=-151355.707540 eV  dr2=2.17e-11  M=-0.000 μB ∫|m|=0.000 μB
SCF converged after 23 iterations
Magnetization: -0.0000 μB (232.0000 up, 232.0000 down)
Absolute magnetization: 0.0001 μB (∫|ρ↑−ρ↓|, with the PAW one-centre terms)
E sigma→0 (E₀):  -151355.707535 eV

Our DFT code, spin-polarised r²SCAN, polymorph S2, seeded moments: opposed 1 (some lines and columns)
Crystal: 48 atoms, lattice volume = 1619.454 Å³
Starting moments: Σ|m| = 48 μB on 48 of 48 sites
SCF iter   1: F=-151348.177625 eV  dr2=2.35e1  M=0.135 μB ∫|m|=6.675 μB
SCF iter   2: F=-151351.903577 eV  dr2=1.47e1  M=-0.007 μB ∫|m|=5.365 μB
SCF iter  13: F=-151355.706328 eV  dr2=1.00e-4  M=0.000 μB ∫|m|=0.218 μB
SCF iter  24: F=-151355.707540 eV  dr2=5.56e-11  M=0.000 μB ∫|m|=0.000 μB
SCF converged after 24 iterations
Magnetization: 0.0000 μB (232.0000 up, 232.0000 down)
Absolute magnetization: 0.0001 μB (∫|ρ↑−ρ↓|, with the PAW one-centre terms)
E sigma→0 (E₀):  -151355.707535 eV

Our DFT code, spin-polarised r²SCAN, polymorph S2, seeded moments: opposed 2 (some lines and columns)
Crystal: 48 atoms, lattice volume = 1619.454 Å³
Starting moments: Σ|m| = 48 μB on 48 of 48 sites
SCF iter   1: F=-151348.141019 eV  dr2=2.36e1  M=-0.065 μB ∫|m|=6.081 μB
SCF iter   2: F=-151351.950643 eV  dr2=1.47e1  M=0.004 μB ∫|m|=4.832 μB
SCF iter  12: F=-151355.704892 eV  dr2=9.88e-5  M=0.000 μB ∫|m|=0.333 μB
SCF iter  23: F=-151355.707540 eV  dr2=7.26e-11  M=-0.000 μB ∫|m|=0.000 μB
SCF converged after 23 iterations
Magnetization: -0.0000 μB (232.0000 up, 232.0000 down)
Absolute magnetization: 0.0001 μB (∫|ρ↑−ρ↓|, with the PAW one-centre terms)
E sigma→0 (E₀):  -151355.707535 eV

Our DFT code, spin-polarised r²SCAN, polymorph S33, seeded moments: parallel (some lines and columns)
Crystal: 48 atoms, lattice volume = 1919.858 Å³
Starting moments: Σ|m| = 48 μB on 48 of 48 sites
SCF iter   1: F=-151242.239751 eV  dr2=1.47e2  M=6.540 μB ∫|m|=7.049 μB
SCF iter   2: F=-151321.213929 eV  dr2=4.86e1  M=4.050 μB ∫|m|=4.981 μB
SCF iter  14: F=-151355.804538 eV  dr2=8.75e-4  M=2.496 μB ∫|m|=4.346 μB
SCF iter  26: F=-151355.897611 eV  dr2=7.81e-7  M=1.713 μB ∫|m|=4.476 μB
SCF converged after 26 iterations
Magnetization: 1.7129 μB (232.8565 up, 231.1435 down)
Absolute magnetization: 4.4739 μB (∫|ρ↑−ρ↓|, with the PAW one-centre terms)
E sigma→0 (E₀):  -151355.888825 eV

Our DFT code, spin-polarised r²SCAN, polymorph S33, seeded moments: opposed 1 (some lines and columns)
Crystal: 48 atoms, lattice volume = 1919.858 Å³
Starting moments: Σ|m| = 48 μB on 48 of 48 sites
SCF iter   1: F=-151223.256069 eV  dr2=1.67e2  M=-0.082 μB ∫|m|=6.861 μB
SCF iter   2: F=-151329.303256 eV  dr2=3.98e1  M=-0.388 μB ∫|m|=5.238 μB
SCF iter  11: F=-151355.845701 eV  dr2=1.01e-2  M=-0.516 μB ∫|m|=2.987 μB
SCF iter  20: F=-151355.991686 eV  dr2=7.86e-7  M=-0.238 μB ∫|m|=4.363 μB
SCF converged after 20 iterations
Magnetization: -0.2381 μB (231.8809 up, 232.1191 down)
Absolute magnetization: 4.3635 μB (∫|ρ↑−ρ↓|, with the PAW one-centre terms)
E sigma→0 (E₀):  -151355.981414 eV

Our DFT code, spin-polarised r²SCAN, polymorph S33, seeded moments: opposed 2 (some lines and columns)
Crystal: 48 atoms, lattice volume = 1919.858 Å³
Starting moments: Σ|m| = 48 μB on 48 of 48 sites
SCF iter   1: F=-151222.455710 eV  dr2=1.68e2  M=0.250 μB ∫|m|=6.201 μB
SCF iter   2: F=-151329.486595 eV  dr2=3.97e1  M=0.199 μB ∫|m|=4.710 μB
SCF iter   9: F=-151355.611183 eV  dr2=8.58e-2  M=0.020 μB ∫|m|=1.570 μB
SCF iter  16: F=-151355.991263 eV  dr2=2.93e-7  M=-0.211 μB ∫|m|=4.357 μB
SCF converged after 16 iterations
Magnetization: -0.2105 μB (231.8947 up, 232.1053 down)
Absolute magnetization: 4.3575 μB (∫|ρ↑−ρ↓|, with the PAW one-centre terms)
E sigma→0 (E₀):  -151355.981095 eV

Our DFT code, spin-polarised r²SCAN, polymorph S33, seeded moments: after the fixed-moment scan (some lines and columns)
Crystal: 48 atoms, lattice volume = 1919.858 Å³
Starting moments: Σ|m| = 0.6 μB on 4 of 48 sites
SCF iter   1: F=-151234.160561 eV  dr2=1.56e2  M=0.049 μB ∫|m|=0.296 μB
SCF iter   2: F=-151325.202498 eV  dr2=4.52e1  M=0.054 μB ∫|m|=0.309 μB
SCF iter  13: F=-151355.792052 eV  dr2=1.36e-2  M=0.079 μB ∫|m|=1.665 μB
SCF iter  24: F=-151355.991686 eV  dr2=2.91e-7  M=0.238 μB ∫|m|=4.363 μB
SCF converged after 24 iterations
Magnetization: 0.2382 μB (232.1191 up, 231.8809 down)
Absolute magnetization: 4.3635 μB (∫|ρ↑−ρ↓|, with the PAW one-centre terms)
E sigma→0 (E₀):  -151355.981408 eV

Fixed total moments in r²SCAN, polymorph S33. The parallel start kept small moments, so its end isn't the state with M = 0
M (μB a cell)  E (eV)         above that end (meV a cell)
1.2            -151355.94208  -53.26
2.4            -151355.79821  90.61
4.8            -151355.64121  247.61
9.6            -151354.60545  1283.37
19.2           -151346.32809  9560.74

Our DFT code, spin-polarised r²SCAN, polymorph S4, seeded moments: parallel (some lines and columns)
Crystal: 36 atoms, lattice volume = 1220.282 Å³
Starting moments: Σ|m| = 36 μB on 36 of 36 sites
SCF iter   1: F=-113511.777812 eV  dr2=1.74e1  M=0.667 μB ∫|m|=3.473 μB
SCF iter   2: F=-113514.175410 eV  dr2=1.05e1  M=0.667 μB ∫|m|=2.730 μB
SCF iter  12: F=-113516.669000 eV  dr2=8.30e-5  M=0.000 μB ∫|m|=0.222 μB
SCF iter  23: F=-113516.670508 eV  dr2=7.76e-11  M=0.000 μB ∫|m|=0.000 μB
SCF converged after 23 iterations
Magnetization: 0.0000 μB (174.0000 up, 174.0000 down)
Absolute magnetization: 0.0001 μB (∫|ρ↑−ρ↓|, with the PAW one-centre terms)
E sigma→0 (E₀):  -113516.670503 eV

Our DFT code, spin-polarised r²SCAN, polymorph S4, seeded moments: opposed 1 (some lines and columns)
Crystal: 36 atoms, lattice volume = 1220.282 Å³
Starting moments: Σ|m| = 36 μB on 36 of 36 sites
SCF iter   1: F=-113511.387999 eV  dr2=1.73e1  M=-0.243 μB ∫|m|=4.965 μB
SCF iter   2: F=-113513.717723 eV  dr2=1.14e1  M=-0.012 μB ∫|m|=3.974 μB
SCF iter  13: F=-113516.670323 eV  dr2=4.19e-5  M=-0.000 μB ∫|m|=0.072 μB
SCF iter  24: F=-113516.670508 eV  dr2=2.17e-11  M=-0.000 μB ∫|m|=0.000 μB
SCF converged after 24 iterations
Magnetization: -0.0000 μB (174.0000 up, 174.0000 down)
Absolute magnetization: 0.0001 μB (∫|ρ↑−ρ↓|, with the PAW one-centre terms)
E sigma→0 (E₀):  -113516.670503 eV

Our DFT code, spin-polarised r²SCAN, polymorph S4, seeded moments: opposed 2 (some lines and columns)
Crystal: 36 atoms, lattice volume = 1220.282 Å³
Starting moments: Σ|m| = 36 μB on 36 of 36 sites
SCF iter   1: F=-113511.460038 eV  dr2=1.73e1  M=-0.371 μB ∫|m|=4.607 μB
SCF iter   2: F=-113513.827591 eV  dr2=1.11e1  M=-0.031 μB ∫|m|=3.720 μB
SCF iter  12: F=-113516.667364 eV  dr2=9.98e-5  M=-0.000 μB ∫|m|=0.313 μB
SCF iter  23: F=-113516.670508 eV  dr2=6.24e-11  M=-0.000 μB ∫|m|=0.000 μB
SCF converged after 23 iterations
Magnetization: -0.0000 μB (174.0000 up, 174.0000 down)
Absolute magnetization: 0.0001 μB (∫|ρ↑−ρ↓|, with the PAW one-centre terms)
E sigma→0 (E₀):  -113516.670503 eV

Our DFT code, spin-polarised r²SCAN, polymorph S5, seeded moments: parallel (some lines and columns)
Crystal: 36 atoms, lattice volume = 1217.975 Å³
Starting moments: Σ|m| = 36 μB on 36 of 36 sites
SCF iter   1: F=-113511.595753 eV  dr2=1.75e1  M=0.593 μB ∫|m|=3.540 μB
SCF iter   2: F=-113514.090629 eV  dr2=1.08e1  M=0.333 μB ∫|m|=2.713 μB
SCF iter  12: F=-113516.666156 eV  dr2=9.75e-5  M=0.000 μB ∫|m|=0.286 μB
SCF iter  22: F=-113516.668503 eV  dr2=2.40e-10  M=0.000 μB ∫|m|=0.000 μB
SCF converged after 22 iterations
Magnetization: 0.0000 μB (174.0000 up, 174.0000 down)
Absolute magnetization: 0.0001 μB (∫|ρ↑−ρ↓|, with the PAW one-centre terms)
E sigma→0 (E₀):  -113516.668497 eV

Our DFT code, spin-polarised r²SCAN, polymorph S5, seeded moments: opposed 1 (some lines and columns)
Crystal: 36 atoms, lattice volume = 1217.975 Å³
Starting moments: Σ|m| = 36 μB on 36 of 36 sites
SCF iter   1: F=-113511.173585 eV  dr2=1.75e1  M=0.091 μB ∫|m|=5.134 μB
SCF iter   2: F=-113513.915753 eV  dr2=1.08e1  M=0.026 μB ∫|m|=4.163 μB
SCF iter  12: F=-113516.665253 eV  dr2=1.03e-4  M=0.000 μB ∫|m|=0.324 μB
SCF iter  23: F=-113516.668503 eV  dr2=4.56e-11  M=-0.000 μB ∫|m|=0.000 μB
SCF converged after 23 iterations
Magnetization: -0.0000 μB (174.0000 up, 174.0000 down)
Absolute magnetization: 0.0001 μB (∫|ρ↑−ρ↓|, with the PAW one-centre terms)
E sigma→0 (E₀):  -113516.668497 eV

Our DFT code, spin-polarised r²SCAN, polymorph S5, seeded moments: opposed 2 (some lines and columns)
Crystal: 36 atoms, lattice volume = 1217.975 Å³
Starting moments: Σ|m| = 36 μB on 36 of 36 sites
SCF iter   1: F=-113511.245528 eV  dr2=1.74e1  M=0.079 μB ∫|m|=4.474 μB
SCF iter   2: F=-113514.056811 eV  dr2=1.06e1  M=0.000 μB ∫|m|=3.583 μB
SCF iter  13: F=-113516.667064 eV  dr2=2.75e-5  M=0.000 μB ∫|m|=0.200 μB
SCF iter  24: F=-113516.668503 eV  dr2=1.99e-11  M=0.000 μB ∫|m|=0.000 μB
SCF converged after 24 iterations
Magnetization: 0.0000 μB (174.0000 up, 174.0000 down)
Absolute magnetization: 0.0001 μB (∫|ρ↑−ρ↓|, with the PAW one-centre terms)
E sigma→0 (E₀):  -113516.668497 eV

Our DFT code, spin-polarised r²SCAN, polymorph S51, seeded moments: parallel (some lines and columns)
Crystal: 48 atoms, lattice volume = 1925.611 Å³
Starting moments: Σ|m| = 48 μB on 48 of 48 sites
SCF iter   1: F=-151215.563446 eV  dr2=1.83e2  M=3.098 μB ∫|m|=4.335 μB
SCF iter   2: F=-151291.583987 eV  dr2=8.32e1  M=4.803 μB ∫|m|=5.652 μB
SCF iter  12: F=-151355.333303 eV  dr2=3.67e-1  M=3.607 μB ∫|m|=3.776 μB
SCF iter  22: F=-151356.171873 eV  dr2=5.37e-7  M=5.690 μB ∫|m|=8.224 μB
SCF converged after 22 iterations
Magnetization: 5.6897 μB (234.8448 up, 229.1552 down)
Absolute magnetization: 8.2178 μB (∫|ρ↑−ρ↓|, with the PAW one-centre terms)
E sigma→0 (E₀):  -151356.164598 eV

Our DFT code, spin-polarised r²SCAN, polymorph S6, seeded moments: parallel (some lines and columns)
Crystal: 36 atoms, lattice volume = 1219.508 Å³
Starting moments: Σ|m| = 36 μB on 36 of 36 sites
SCF iter   1: F=-113511.345375 eV  dr2=1.78e1  M=0.667 μB ∫|m|=3.550 μB
SCF iter   2: F=-113514.513433 eV  dr2=9.67e0  M=0.663 μB ∫|m|=2.734 μB
SCF iter  12: F=-113516.684713 eV  dr2=4.52e-5  M=0.000 μB ∫|m|=0.110 μB
SCF iter  22: F=-113516.685169 eV  dr2=4.96e-11  M=-0.000 μB ∫|m|=0.000 μB
SCF converged after 22 iterations
Magnetization: -0.0000 μB (174.0000 up, 174.0000 down)
Absolute magnetization: 0.0001 μB (∫|ρ↑−ρ↓|, with the PAW one-centre terms)
E sigma→0 (E₀):  -113516.685165 eV

Our DFT code, spin-polarised r²SCAN, polymorph S6, seeded moments: opposed 1 (some lines and columns)
Crystal: 36 atoms, lattice volume = 1219.508 Å³
Starting moments: Σ|m| = 36 μB on 36 of 36 sites
SCF iter   1: F=-113511.064802 eV  dr2=1.77e1  M=-0.063 μB ∫|m|=5.281 μB
SCF iter   2: F=-113513.665636 eV  dr2=1.13e1  M=-0.017 μB ∫|m|=4.266 μB
SCF iter  12: F=-113516.683157 eV  dr2=4.34e-5  M=-0.000 μB ∫|m|=0.250 μB
SCF iter  23: F=-113516.685169 eV  dr2=3.28e-11  M=0.000 μB ∫|m|=0.000 μB
SCF converged after 23 iterations
Magnetization: 0.0000 μB (174.0000 up, 174.0000 down)
Absolute magnetization: 0.0001 μB (∫|ρ↑−ρ↓|, with the PAW one-centre terms)
E sigma→0 (E₀):  -113516.685165 eV

Our DFT code, spin-polarised r²SCAN, polymorph S6, seeded moments: opposed 2 (some lines and columns)
Crystal: 36 atoms, lattice volume = 1219.508 Å³
Starting moments: Σ|m| = 36 μB on 36 of 36 sites
SCF iter   1: F=-113510.618062 eV  dr2=1.80e1  M=-0.045 μB ∫|m|=4.773 μB
SCF iter   2: F=-113514.142462 eV  dr2=1.03e1  M=-0.005 μB ∫|m|=3.686 μB
SCF iter  12: F=-113516.684785 eV  dr2=2.38e-5  M=-0.000 μB ∫|m|=0.106 μB
SCF iter  23: F=-113516.685169 eV  dr2=1.22e-11  M=0.000 μB ∫|m|=0.000 μB
SCF converged after 23 iterations
Magnetization: 0.0000 μB (174.0000 up, 174.0000 down)
Absolute magnetization: 0.0001 μB (∫|ρ↑−ρ↓|, with the PAW one-centre terms)
E sigma→0 (E₀):  -113516.685165 eV

Our DFT code, spin-polarised r²SCAN, polymorph S8, seeded moments: parallel (some lines and columns)
Crystal: 48 atoms, lattice volume = 1920.515 Å³
Starting moments: Σ|m| = 48 μB on 48 of 48 sites
SCF iter   1: F=-151156.758537 eV  dr2=2.44e2  M=5.691 μB ∫|m|=6.414 μB
SCF iter   2: F=-151336.897365 eV  dr2=3.18e1  M=1.699 μB ∫|m|=3.570 μB
SCF iter  11: F=-151355.959006 eV  dr2=1.70e-3  M=0.130 μB ∫|m|=2.154 μB
SCF iter  21: F=-151356.013504 eV  dr2=6.14e-8  M=0.000 μB ∫|m|=2.687 μB
SCF converged after 21 iterations
Magnetization: 0.0000 μB (232.0000 up, 232.0000 down)
Absolute magnetization: 2.6889 μB (∫|ρ↑−ρ↓|, with the PAW one-centre terms)
E sigma→0 (E₀):  -151356.013465 eV

Our DFT code, spin-polarised r²SCAN, polymorph S8, seeded moments: opposed 1 (some lines and columns)
Crystal: 48 atoms, lattice volume = 1920.515 Å³
Starting moments: Σ|m| = 48 μB on 48 of 48 sites
SCF iter   1: F=-151165.966627 eV  dr2=2.34e2  M=-0.489 μB ∫|m|=6.612 μB
SCF iter   2: F=-151309.967829 eV  dr2=6.38e1  M=0.030 μB ∫|m|=5.042 μB
SCF iter  11: F=-151355.916911 eV  dr2=1.99e-2  M=0.858 μB ∫|m|=1.960 μB
SCF iter  21: F=-151356.013504 eV  dr2=6.65e-8  M=0.000 μB ∫|m|=2.687 μB
SCF converged after 21 iterations
Magnetization: 0.0000 μB (232.0000 up, 232.0000 down)
Absolute magnetization: 2.6889 μB (∫|ρ↑−ρ↓|, with the PAW one-centre terms)
E sigma→0 (E₀):  -151356.013466 eV

Our DFT code, spin-polarised r²SCAN, polymorph S8, seeded moments: opposed 2 (some lines and columns)
Crystal: 48 atoms, lattice volume = 1920.515 Å³
Starting moments: Σ|m| = 48 μB on 48 of 48 sites
SCF iter   1: F=-151152.381795 eV  dr2=2.48e2  M=-0.953 μB ∫|m|=6.684 μB
SCF iter   2: F=-151310.363344 eV  dr2=6.34e1  M=0.155 μB ∫|m|=4.953 μB
SCF iter  11: F=-151356.000331 eV  dr2=5.76e-4  M=0.001 μB ∫|m|=2.511 μB
SCF iter  21: F=-151356.013504 eV  dr2=3.84e-8  M=-0.000 μB ∫|m|=2.687 μB
SCF converged after 21 iterations
Magnetization: -0.0000 μB (232.0000 up, 232.0000 down)
Absolute magnetization: 2.6890 μB (∫|ρ↑−ρ↓|, with the PAW one-centre terms)
E sigma→0 (E₀):  -151356.013466 eV
